# A search for non-collinear orders for FeF2: Fe5Pd4O2F14

Its self-consistent runs, the preliminary ones and those for corrections included. Energies and band edges depend on the cutoff and k-points, and different programs and functionals share no zero. A gap that is reported also takes in k-points off these meshes. This build of our DFT code has its own zero of energy, so its totals and levels can't be compared with an earlier build's, and its gaps can differ too
| Program | Functional | Cutoff (eV) | Cell | Å³/atom | k-points | Energy (eV) | Band edges on its mesh (eV) | Pressure (GPa) | Largest force (eV/Å) |
| --- | --- | --- | --- | --- | --- | --- | --- | --- | --- |
| Our DFT code | r2scan+rvv10 (spin) | 420 | Fe2F4 | 11.954 | 45 | −41.22345 | −2.7837 −1.3820 | −1.058 | 0.0499 |
| Our DFT code | r2scan+rvv10 (spin) | 420 | Fe2F4 | 11.954 | 30 | −41.15457 | −2.7874 −1.5611 | −0.335 | 0.0135 |
| Our DFT code | r2scan+rvv10 (spin) | 420 | Fe4F8 | 11.954 | 33 | −82.37158 | −2.8017 −1.4589 | −0.659 | 0.0408 |
| Our DFT code | r2scan+rvv10 (spin) | 420 | Fe4F8 | 11.954 | 18 | −82.36948 | −2.8187 −1.4246 | −0.650 | 0.0895 |
| Our DFT code | r2scan+rvv10 (spin) | 420 | Fe4F8 | 11.954 | 28 | −82.38045 | −2.7947 −1.5334 | −0.706 | 0.0605 |
| Our DFT code | r2scan+rvv10 (spin) | 420 | Fe4F8 | 11.954 | 18 | −82.37167 | −2.8104 −1.4189 | −0.661 | 0.0575 |
| Our DFT code | r2scan+rvv10 (spin) | 420 | Fe4F8 | 11.954 | 30 | −82.38070 | −2.7913 −1.4405 | −0.709 | 0.0717 |
| Our DFT code | r2scan+rvv10 (spin) | 420 | Fe8F16 | 11.954 | 20 | −164.68173 | −2.7926 −1.5152 | −0.503 | 0.0536 |
| Our DFT code | r2scan+rvv10 (spin) | 420 | Fe8F16 | 11.954 | 20 | −164.82130 | −2.7985 −1.3927 | −0.861 | 0.0515 |
| Our DFT code | r2scan+rvv10 (spin) | 420 | Fe8F16 | 11.954 | 20 | −164.76033 | −2.7865 −1.5469 | −0.704 | 0.0737 |
| Our DFT code | r2scan+rvv10 (spin) | 420 | Fe8F16 | 11.954 | 16 | −164.75292 | −2.7901 −1.4663 | −0.687 | 0.0569 |
| Our DFT code | r2scan+rvv10 (spin) | 420 | Fe8F16 | 11.954 | 20 | −164.76098 | −2.7865 −1.5532 | −0.704 | 0.0723 |
| Our DFT code | r2scan+rvv10 (non-collinear) | 420 | Fe8F16 | 11.954 | 18 | −164.85545 | −2.7886 −1.4174 |  |  |
